# Powder patterns and thermal motion: V2Fe5Te2S8, polymorph S605

DFT here is VASP in r²SCAN+rVV10.

The nominal charges in V2Fe5Te2S8 are V +5, Fe +2, Te -2 and S -2.

Conventional cell of polymorph S605 at 300 K, from DFT's static cell and the learned potential's expansion by zero-point and thermal motion together
| Space group | a (Å) | b | c | α (°) | β | γ |
| --- | --- | --- | --- | --- | --- | --- |
| P1 | 3.507 | 6.091 | 28.895 | 86.8 | 89.7 | 89.9 |

Its highest X-ray peaks from 2θ = 3.1° to 70°, simulated for a wavelength of 1.5406 Å and lines 0.12° wide, each given by the reflection that adds the most at its top, and how far the learned potential's own cell would shift that
| h k l | d (Å) | 2θ (°) | Peak's height (highest = 100) | Shift in 2θ (°) |
| --- | --- | --- | --- | --- |
| 0 0 3 | 9.617 | 9.19 | 44 | 0.06 |
| 1 0 1 | 3.484 | 25.55 | 50 | 0.04 |
| 0 0 9 | 3.206 | 27.81 | 62 | 0.18 |
| 0 2 1 | 3.042 | 29.34 | 100 | −0.14 |
| 0 2 −1 | 3.007 | 29.69 | 44 | −0.04 |
| 2 0 0 | 1.754 | 52.11 | 71 | 0.06 |

Mean square displacements in S605 at 300 K, in the learned potential (Å²)
| S | V | Fe | Te |
| --- | --- | --- | --- |
| 0.0084 | 0.0122 | 0.0116 | 0.0350 |

Limits and warnings
Texture, absorption, anomalous scattering and diffuse scattering are left out.
The neutron pattern is the nuclei's alone, with no magnetic lines.
With the force constants interpolated between the supercell's own wave vectors, S605 has imaginary modes down to 1.54i THz, which are left out of any sum that meets them. At q = (5/22, −3/11, −3/11) in the conventional cell's reciprocal axes, interpolation gives 1.54i THz, and a supercell that holds that wave vector gives 1.92i THz. So the structure may distort when cold, and values that hang on the lowest modes are unsure.
In S605 44% of the rms force at 600 K isn't harmonic, so its values at that temperature and above are rough.
For Te in S605 42% of the rms force isn't harmonic at 300 K, so that element's motion is rough from there.
No separate long-range electric term is added to the phonons, so the splitting of longitudinal from transverse optical modes is missing at Γ and rough near it.
Fluorescence from Fe would raise the background at this wavelength (copper Kα₁).


DFT did not finish relaxing S605, so its peaks' angles, and their shifts in the learned potential's cell, are for a cell that
  isn't at DFT's minimum.